# A pull to the peak of the stress for F1-1: KGdAl8O14

Its self-consistent runs, the preliminary ones and those for corrections included. Energies and band edges depend on the cutoff and k-points, and different programs and functionals share no zero. A gap that is reported also takes in k-points off these meshes
| Program | Functional | Cutoff (eV) | Cell | Å³/atom | k-points | Energy (eV) | Band edges on its mesh (eV) | Pressure (GPa) | Largest force (eV/Å) |
| --- | --- | --- | --- | --- | --- | --- | --- | --- | --- |
| Our DFT code | r2scan+rvv10 (spin) | 500 | K2Gd2Al16O28 | 10.974 | 11 | −46406.39776 | 6.1889 9.6960 | 0.112 | 0.0341 |
| Our DFT code | r2scan+rvv10 (spin) | 500 | K2Gd2Al16O28 | 10.980 | 11 | −46406.39824 | 6.1820 9.6887 | 0.002 | 0.0093 |
| Our DFT code | r2scan+rvv10 (spin) | 500 | K2Gd2Al16O28 | 10.980 | 29 | −46406.39815 | 6.2128 9.6887 | 0.002 | 0.0093 |
| Our DFT code | r2scan+rvv10 (spin) | 500 | K2Gd2Al16O28 | 11.028 | 15 | −46406.35708 | 6.1678 9.6580 | −0.783 | 0.0010 |
| Our DFT code | r2scan+rvv10 (spin) | 500 | K2Gd2Al16O28 | 11.151 | 15 | −46406.31194 | 6.0406 9.4194 | −2.474 | 0.0017 |
| Our DFT code | r2scan+rvv10 (spin) | 500 | K2Gd2Al16O28 | 11.126 | 15 | −46406.30334 | 6.0773 9.5412 | −2.263 | 0.0020 |
| Our DFT code | r2scan+rvv10 (spin) | 500 | K2Gd2Al16O28 | 11.028 | 15 | −46406.32826 | 6.1737 9.6699 | −0.729 | 0.0012 |
| Our DFT code | r2scan+rvv10 (spin) | 500 | K2Gd2Al16O28 | 11.032 | 15 | −46406.35775 | 6.1632 9.6443 | −0.825 | 0.0019 |
| Our DFT code | r2scan+rvv10 (spin) | 500 | K2Gd2Al16O28 | 11.180 | 15 | −46405.78145 | 5.9992 9.5559 | −2.857 | 0.0021 |
| Our DFT code | r2scan+rvv10 (spin) | 500 | K2Gd2Al16O28 | 11.192 | 15 | −46405.78394 | 5.9875 9.5431 | −3.010 | 0.0017 |
| Our DFT code | r2scan+rvv10 (spin) | 500 | K2Gd2Al16O28 | 11.391 | 15 | −46404.17176 | 5.7695 9.5161 | −4.977 | 0.0121 |
| Our DFT code | r2scan+rvv10 (spin) | 500 | K2Gd2Al16O28 | 11.410 | 15 | −46404.17447 | 5.7539 9.4977 | −5.248 | 0.0119 |
| Our DFT code | r2scan+rvv10 (spin) | 500 | K2Gd2Al16O28 | 11.614 | 15 | −46402.07754 | 5.4842 9.5786 | −4.461 | 0.0049 |
| Our DFT code | r2scan+rvv10 (spin) | 500 | K2Gd2Al16O28 | 11.658 | 15 | −46402.13137 | 5.4317 9.4934 | −4.421 | 0.0092 |
| Our DFT code | r2scan+rvv10 (spin) | 500 | K2Gd2Al16O28 | 11.689 | 15 | −46402.13660 | 5.4100 9.4372 | −4.592 | 0.0064 |
| Our DFT code | r2scan+rvv10 (spin) | 500 | K2Gd2Al16O28 | 11.302 | 15 | −46405.08305 | 5.8711 9.5122 | −4.242 | 0.0060 |
| Our DFT code | r2scan+rvv10 (spin) | 500 | K2Gd2Al16O28 | 11.551 | 15 | −46403.10610 | 5.5693 9.4336 | −6.090 | 0.0081 |
| Our DFT code | r2scan+rvv10 (spin) | 500 | K2Gd2Al16O28 | 11.524 | 15 | −46403.11757 | 5.6151 9.4971 | −5.931 | 0.0130 |
| Our DFT code | r2scan+rvv10 (spin) | 500 | K2Gd2Al16O28 | 11.512 | 15 | −46403.11879 | 5.6307 9.5109 | −5.904 | 0.0076 |
| Our DFT code | r2scan+rvv10 (spin) | 500 | K2Gd2Al16O28 | 11.462 | 15 | −46403.66020 | 5.6944 9.4967 | −5.614 | 0.0102 |
| Our DFT code | r2scan+rvv10 (spin) | 500 | K2Gd2Al16O28 | 11.562 | 15 | −46402.57317 | 5.5451 9.5640 | −5.409 | 0.0101 |
| Our DFT code | r2scan+rvv10 (spin) | 500 | K2Gd2Al16O28 | 11.609 | 15 | −46402.58376 | 5.4713 9.4814 | −5.230 | 0.0105 |
